# Molecular dynamics: survival, melting and thermal motion: Fr5Hg, polymorph S142

Fr5Hg is treated as an alloy, with no charges.

Heating polymorph S142 at 20 K/ps and zero pressure in the learned potential PET-MAD (144 atoms, classical nuclei, and no surface, so a crystal superheats); ± is the standard error over runs, or half the step between readings if larger; sliding layers or chains would also count as lost order and as flow; the potential learned r²SCAN, without spin–orbit coupling
run   mean order stays under 0.25 (K)  all atoms flow (K)  run ended (K)
1     518                              597                 995, flowing
2     518                              597                 915, flowing
3     557                              637                 1154, flowing
mean  531 ± 20                         610 ± 20

The volume at rest (Å³/atom), from which all these runs begin
in the potential                 105.94
in r²SCAN+rVV10, for comparison  93.83

A slab of the crystal beside its melt
no result: The crystal was to be compared with its melt at 600 K, but by itself it had lost most of its order at 300 K, so those runs are set aside.

Fixed temperatures, 25 ps each; ± is from five blocks, taken 1.5 times for their correlation; the enthalpy is from the crystal at rest; order is 1 at rest, and falls to 0 in a liquid but also where whole layers slide or groups turn; moves are over the last 20 ps, after settling; relaxed is the last frame at 0 K against the start
T set (K)  found (K)  enthalpy (meV/atom)  V (Å³/atom)      mean order  elements' order  atoms beyond 2 Å, 6 Å (%)  relaxed (meV/atom)
300        289        82.6 ± 1.5           110.674 ± 1.083  0.09        -0.04 to 0.73    56, 4                      6.1
400        403        121.1 ± 2.6          114.820 ± 1.122  0.14        0.02 to 0.74     58, 15                     8.3
475        463        141.7 ± 5.8          115.437 ± 1.589  0.09        -0.03 to 0.67    96, 26                     12.5
550        542        165.1 ± 3.2          116.361 ± 2.210  0.08        0.03 to 0.33     87, 43                     36.0
650        643        198.4 ± 3.2          119.453 ± 1.655  0.04        0.01 to 0.17     96, 62                     51.0

The runs that lost their order. Lost order needn't be melting: an element whose atoms stay, or that keeps a reflection well above chance (2/√atoms), is still ordered, as when groups turn or layers or chains slide. Its size is the Bragg amplitude per atom, at most 1, over three frames from the last fifth of the run, and only reflections over chance or 0.5 at rest are searched. Indices refer to the smallest cell (a, b, c = 5.41, 9.58, 49.04 Å; α, β, γ = 91°, 92°, 90°), whose axes needn't be the conventional cell's
T (K)  element  atoms  beyond 2 Å  beyond 6 Å  its strongest reflection  at rest  at the end  chance can give
300    Hg       24     4           0           0 0 1                     1.00     1.00        0.41
300    Fr       120    76          6           0 0 11                    0.22     0.57        0.18
400    Hg       24     0           0           0 0 1                     1.00     1.00        0.41
400    Fr       120    83          22          0 0 11                    0.22     0.51        0.18
475    Hg       24     24          0           0 0 1                     1.00     1.00        0.41
475    Fr       120    114         37          0 0 11                    0.22     0.38        0.18
550    Hg       24     16          2           0 0 1                     1.00     0.98        0.41
550    Fr       120    109         60          1 1 5                     0.32     0.18        0.18
650    Hg       24     22          12          0 0 1                     1.00     0.92        0.41
650    Fr       120    116         78          0 6 10                    0.39     0.19        0.18

In polymorph S142 the volume had not settled at fixed temperature: over the 10 ps in which it was averaged, it drifted by +4.4% at 300 K, +4.4% at 400 K, +6.0% at 475 K, +8.3% at 550 K and +5.9% at 650 K. So those runs' volumes and enthalpies aren't equilibrium values, which the ± doesn't cover.

Wall time and hardware
Molecular dynamics (heating) in PET-MAD, 144 atoms, 49065 configurations: 8095 s on 16 CPU cores
Molecular dynamics (beside the melt) in PET-MAD, 144 atoms, 7673 configurations: 1410 s on 60 CPU cores
Molecular dynamics (fixed temperatures) in PET-MAD, 144 atoms, 41804 configurations: 4558 s on 16 CPU cores


